# HSE06 under pressure for S4: KRb4Mg9Au4H27

Its self-consistent runs, the preliminary ones and those for corrections included. Energies and band edges depend on the cutoff and k-points, and different programs and functionals share no zero. A gap that is reported also takes in k-points off these meshes
| Program | Functional | Cutoff (eV) | Cell | Å³/atom | k-points | Energy (eV) | Band edges on its mesh (eV) | Pressure (GPa) | Largest force (eV/Å) |
| --- | --- | --- | --- | --- | --- | --- | --- | --- | --- |
| Our DFT code | r2scan+rvv10 | 500 | Rb4K1Mg9Au4H27 | 14.625 | 36 | −85063.45232 | 3.2942 6.0239 | 0.069 | 0.0009 |
| Our DFT code | r2scan+rvv10 | 500 | Rb4K1Mg9Au4H27 | 14.772 | 36 | −85063.44168 | 3.2061 5.9474 | −0.266 | 0.0012 |
| Our DFT code | r2scan+rvv10 | 500 | Rb4K1Mg9Au4H27 | 14.772 | 36 | −85063.44715 | 3.1795 5.9383 | −0.100 | 0.0022 |
| Our DFT code | r2scan+rvv10 | 500 | Rb4K1Mg9Au4H27 | 14.772 | 36 | −85063.44673 | 3.2038 5.9447 | −0.152 | 0.0006 |
| Our DFT code | r2scan+rvv10 | 500 | Rb4K1Mg9Au4H27 | 14.625 | 36 | −85063.44666 | 3.3300 6.0409 | 0.059 | 0.0006 |
| Our DFT code | r2scan+rvv10 | 500 | Rb4K1Mg9Au4H27 | 14.625 | 36 | −85063.44828 | 3.2968 6.0264 | 0.079 | 0.0023 |
| Our DFT code | r2scan+rvv10 | 500 | Rb4K1Mg9Au4H27 | 14.625 | 36 | −85063.44959 | 3.3054 6.0208 | 0.068 | 0.0025 |
| Our DFT code | r2scan+rvv10 | 500 | Rb4K1Mg9Au4H27 | 14.336 | 36 | −85063.43168 | 3.5195 6.1966 | 0.499 | 0.0004 |
| Our DFT code | r2scan+rvv10 | 500 | Rb4K1Mg9Au4H27 | 14.921 | 36 | −85063.43919 | 3.0751 5.8560 | −0.323 | 0.0008 |
| Our DFT code | r2scan+rvv10 | 500 | Rb4K1Mg9Au4H27 | 14.336 | 36 | −85063.43166 | 3.5188 6.1964 | 0.500 | 0.0004 |
| Our DFT code | r2scan+rvv10 | 500 | Rb4K1Mg9Au4H27 | 14.921 | 36 | −85063.43925 | 3.0758 5.8561 | −0.324 | 0.0007 |
| Our DFT code | hse06 | 500 | Rb4K1Mg9Au4H27 | 14.625 | 6 | −84981.86994 | 2.9875 6.1895 |  |  |
| Our DFT code | r2scan+rvv10 | 500 | Rb4K1Mg9Au4H27 | 14.336 | 10 | −85063.43151 | 3.5188 6.1964 |  |  |
| Our DFT code | r2scan+rvv10 | 500 | Rb4K1Mg9Au4H27 | 14.625 | 10 | −85063.45220 | 3.2942 6.0239 |  |  |
| Our DFT code | r2scan+rvv10 | 500 | Rb4K1Mg9Au4H27 | 14.921 | 10 | −85063.43892 | 3.0759 5.8561 |  |  |
| Our DFT code | hse06 | 500 | Rb4K1Mg9Au4H27 | 14.336 | 6 | −84981.75712 | 3.2288 6.3505 |  |  |
| Our DFT code | hse06 | 500 | Rb4K1Mg9Au4H27 | 14.625 | 6 | −84981.86469 | 3.0008 6.1830 |  |  |
| Our DFT code | hse06 | 500 | Rb4K1Mg9Au4H27 | 14.921 | 6 | −84981.93872 | 2.7790 6.0202 |  |  |
